# Powder patterns and thermal motion: Mg3TeI10, polymorph S2

DFT here is VASP in r²SCAN+rVV10.

The nominal charges in Mg3TeI10 are Mg +2, Te +4 and I -1.

Conventional cell of polymorph S2 at 300 K, from DFT's static cell and the learned potential's expansion by zero-point and thermal motion together
| Space group | a (Å) | b | c | α (°) | β | γ |
| --- | --- | --- | --- | --- | --- | --- |
| P-1 | 7.275 | 11.125 | 14.535 | 105.8 | 90.4 | 109.1 |

Its highest X-ray peaks from 2θ = 3.1° to 70°, simulated for a wavelength of 1.5406 Å and lines 0.12° wide, each given by the reflection that adds the most at its top, and how far the learned potential's own cell would shift that
| h k l | d (Å) | 2θ (°) | Peak's height (highest = 100) | Shift in 2θ (°) |
| --- | --- | --- | --- | --- |
| 2 −1 0 | 3.638 | 24.45 | 18 | 0.20 |
| 0 0 4 | 3.477 | 25.60 | 31 | 0.33 |
| 1 −3 3 | 3.222 | 27.67 | 100 | 0.24 |
| −2 1 4 | 2.523 | 35.56 | 19 | 0.44 |
| 1 2 3 | 2.509 | 35.76 | 18 | 0.34 |
| 3 1 −1 | 2.101 | 43.02 | 35 | 0.36 |

Mean square displacements in S2 at 300 K, in the learned potential (Å²)
| Mg | Te | I |
| --- | --- | --- |
| 0.0222 | 0.0198 | 0.0223 |

Limits and warnings
Texture, absorption, anomalous scattering and diffuse scattering are left out.
With the force constants interpolated between the supercell's own wave vectors, S2 has imaginary modes down to 0.22i THz, which are left out of any sum that meets them. At q = (0, 0, 3/8) in the conventional cell's reciprocal axes, interpolation gives 0.22i THz, and a supercell that holds that wave vector gives 0.28 THz. So that mode is an artefact of the interpolation.
In S2 42% of the rms force at 600 K isn't harmonic, so its values at that temperature and above are rough.
No separate long-range electric term is added to the phonons, so the splitting of longitudinal from transverse optical modes is missing at Γ and rough near it.
